# A swap for F1-1: NaCuAgAuO2

Its self-consistent runs, the preliminary ones and those for corrections included. Energies and band edges depend on the cutoff and k-points, and different programs and functionals share no zero
| Program | Functional | Cutoff (eV) | Cell | Å³/atom | k-points | Energy (eV) | Pressure (GPa) | Largest force (eV/Å) |
| --- | --- | --- | --- | --- | --- | --- | --- | --- |
| Our DFT code | r2scan+rvv10 | 500 | Na4Ag4Cu4Au4O8 | 13.245 | 12 | −120067.50336 | 0.011 | 0.1263 |
| Our DFT code | r2scan+rvv10 | 500 | Na4Ag4Cu4Au4O8 | 13.267 | 40 | −120067.46467 | 0.004 | 0.0030 |
| Our DFT code | r2scan+rvv10 | 500 | Na4Ag4Cu4Au4O8 | 13.267 | 83 | −120067.47781 | −0.013 | 0.0194 |
| Our DFT code | r2scan+rvv10 | 500 | Na16Ag16Au16Cu16O32 | 13.267 | 10 | −480269.85599 | −0.013 | 0.0081 |
| Our DFT code | r2scan+rvv10 (spin) | 500 | Na16Ag16Au16Cu16O32 | 13.267 | 10 | −480270.52836 | 0.093 | 0.2704 |
| Our DFT code | r2scan+rvv10 (spin) | 500 | Na16Ag16Au16Cu16O32 | 13.267 | 10 | −480270.66032 | 0.184 | 0.0091 |
| Our DFT code | r2scan+rvv10 | 500 | Na4Ag4Cu4Au4O8 | 13.267 | 23 | −120067.48942 | −0.009 | 0.0420 |
| Our DFT code | r2scan+rvv10 | 500 | Na4Ag4Cu4Au4O8 | 13.267 | 52 | −120067.47185 |  |  |
| Our DFT code | r2scan+rvv10 | 500 | Na16Au16Ag16Cu16O32 | 13.267 | 10 | −480269.85269 | 0.052 | 0.0191 |
| Our DFT code | r2scan+rvv10 (spin) | 500 | Na16Au16Ag16Cu16O32 | 13.267 | 10 | −480270.56776 | 0.157 | 0.3518 |
| Our DFT code | r2scan+rvv10 (spin) | 500 | Na16Au16Ag16Cu16O32 | 13.267 | 10 | −480270.68576 | 0.193 | 0.0066 |
| Our DFT code | r2scan+rvv10 | 500 | Na16Ag16Au16Cu16O32 | 13.267 | 10 | −480269.82269 | −0.010 | 0.0162 |
| Our DFT code | r2scan+rvv10 (spin) | 500 | Na16Ag16Au16Cu16O32 | 13.267 | 10 | −480270.51610 | 0.097 | 0.2728 |
| Our DFT code | r2scan+rvv10 (spin) | 500 | Na16Ag16Au16Cu16O32 | 13.267 | 10 | −480270.65974 | 0.211 | 0.0112 |
| Our DFT code | r2scan+rvv10 | 500 | Na4Ag4Cu4Au4O8 | 13.267 | 144 | −120067.47274 | 0.026 | 0.0081 |
| Our DFT code | r2scan+rvv10 (spin) | 500 | Na16Au16Ag16Cu16O32 | 13.267 | 62 | −480270.64902 | 0.230 | 0.0612 |
| Our DFT code | r2scan+rvv10 (spin) | 500 | Na16Ag16Au16Cu16O32 | 13.267 | 62 | −480270.62812 | 0.222 | 0.0597 |
| Our DFT code | r2scan+rvv10 (spin) | 500 | Na16Ag16Au16Cu16O32 | 13.267 | 62 | −480270.61920 | 0.249 | 0.0634 |
| Our DFT code | r2scan+rvv10 | 500 | Na16Ag16Cu16Au16O32 | 13.267 | 10 | −480269.95974 | 0.072 | 0.0051 |
